# Phonons of AgAuBr4 in DFT: KY6AgAuBr21

Calculated with VASP (r²SCAN+rVV10) and phonopy.

## The displacements

| Run | Atom | Displacement (Å) | Energy above the undisplaced cell (meV) | Restoring force over displacement (eV/Å²) | Electronic steps |
| --- | --- | --- | --- | --- | --- |
| 1 | Br 1 | 0.0108 −0.0169 −0.0001 | 0.83 | 4.064 | 10 |
| 2 | Br 1 | −0.0108 −0.0169 0.0001 | 0.92 | 4.487 | 10 |
| 3 | Br 1 | 0.0091 0.0000 −0.0178 | 1.35 | 7.403 | 10 |
| 4 | Br 11 | 0.0108 −0.0169 −0.0001 | 1.04 | 5.339 | 10 |
| 5 | Br 11 | −0.0108 −0.0169 0.0001 | 0.48 | 2.620 | 10 |
| 6 | Br 11 | 0.0091 0.0000 −0.0178 | 0.86 | 4.473 | 10 |
| 7 | Ag 41 | 0.0108 −0.0169 −0.0001 | 0.46 | 2.088 | 10 |
| 8 | Ag 41 | 0.0091 0.0000 −0.0178 | 0.47 | 2.368 | 10 |
| 9 | Au 51 | 0.0108 −0.0169 −0.0001 | 1.68 | 8.372 | 10 |
| 10 | Au 51 | −0.0108 −0.0169 0.0001 | 2.91 | 14.540 | 10 |
| 11 | Au 51 | 0.0091 0.0000 −0.0178 | 3.65 | 18.259 | 10 |
| 12 | Br 1 | −0.0108 0.0169 0.0001 | 0.82 | 4.151 | 10 |
| 13 | Br 1 | 0.0108 0.0169 −0.0001 | 0.86 | 4.386 | 10 |
| 14 | Br 1 | −0.0091 0.0000 0.0178 | 1.70 | 7.855 | 10 |
| 15 | Br 11 | −0.0108 0.0169 0.0001 | 1.14 | 5.560 | 10 |
| 16 | Br 11 | 0.0108 0.0169 −0.0001 | 0.56 | 2.554 | 10 |
| 17 | Br 11 | −0.0091 0.0000 0.0178 | 0.92 | 4.425 | 10 |
| 18 | Ag 41 | −0.0108 0.0169 0.0001 | 0.36 | 2.071 | 10 |
| 19 | Ag 41 | −0.0091 0.0000 0.0178 | 0.47 | 2.368 | 10 |
| 20 | Au 51 | −0.0108 0.0169 0.0001 | 1.68 | 8.370 | 10 |
| 21 | Au 51 | 0.0108 0.0169 −0.0001 | 2.91 | 14.538 | 10 |
| 22 | Au 51 | −0.0091 0.0000 0.0178 | 3.65 | 18.254 | 10 |

## The run that the report quotes

```
DAV:   4    -0.122223531878E+04    0.44983E-02   -0.36619E-02 10096   0.161E+00    0.682E-01
DAV:   5    -0.122223610292E+04   -0.78414E-03   -0.87302E-03 10864   0.332E-01    0.176E-01
DAV:   6    -0.122223615628E+04   -0.53366E-04   -0.82642E-04 11424   0.102E-01    0.104E-01
DAV:   7    -0.122223614522E+04    0.11067E-04   -0.17387E-04 10728   0.850E-02    0.276E-02
DAV:   8    -0.122223615948E+04   -0.14259E-04   -0.26780E-05  7888   0.223E-02    0.979E-03
DAV:   9    -0.122223616480E+04   -0.53254E-05   -0.55173E-06  4904   0.204E-02    0.646E-03
DAV:  10    -0.122223616415E+04    0.64739E-06   -0.20138E-06  4120   0.876E-03
   1 F= -.12222362E+04 E0= -.12222362E+04  d E =-.133185E-17
```

```
  FREE ENERGIE OF THE ION-ELECTRON SYSTEM (eV)
  ---------------------------------------------------
  free  energy   TOTEN  =     -1222.23616415 eV

  energy  without entropy=    -1222.23616415  energy(sigma->0) =    -1222.23616415
 POSITION                                       TOTAL-FORCE (eV/Angst)
 -----------------------------------------------------------------------------------
      2.18163    -12.39511     -1.12939         0.001967      0.002265     -0.008285
      2.18163    -16.54296     -1.12939         0.001893      0.001073     -0.008782
     -4.43289    -10.32118     -1.09762         0.000114      0.000196     -0.008668
      2.18163     -4.09940     -1.12939         0.002280      0.000100     -0.008266
      2.18163     -8.24725     -1.12939         0.127412      0.001058     -0.079982
      0.92062     -8.24725     -4.92388        -0.002601      0.001475      0.008771
      0.92062    -12.39511     -4.92388        -0.001926      0.000158      0.007198
      0.92062    -16.54296     -4.92388        -0.001845      0.000876      0.007766
      7.53515    -10.32118     -4.95564        -0.001933      0.001034      0.007824
      0.92062     -4.09940     -4.92388        -0.002091      0.001157      0.007686
      4.03460     -9.65248     -4.21661         0.000629     -0.002721     -0.001687
      4.03460    -13.80033     -4.21661         0.000252     -0.002706     -0.000965
     -2.57992     -7.57855     -4.18484         0.000057     -0.002703     -0.001397
     -2.57992    -11.72640     -4.18484         0.001123     -0.002774      0.000940
      4.03460     -5.50462     -4.21661         0.000271     -0.002733     -0.001031
      5.68217    -11.72640     -1.86842        -0.000580     -0.002813      0.000915
     -0.93235     -5.50462     -1.83666        -0.000939     -0.001525     -0.000077
     -0.93235     -9.65248     -1.83666        -0.011564     -0.041354     -0.071187
     -0.93235    -13.80033     -1.83666        -0.000475     -0.002456      0.000761
      5.68217     -7.57855     -1.86842        -0.002456     -0.003025      0.001301
      2.16990    -11.08679     -7.88992         0.000069      0.002545      0.001259
      2.16990    -15.23465     -7.88992         0.000967      0.002515      0.003202
      8.78442     -9.01287     -7.92169        -0.000153      0.002592      0.000876
      8.78442    -13.16072     -7.92169         0.000007      0.002576      0.001332
      2.16990     -6.93894     -7.88992         0.000348      0.002583      0.000686
      4.02288     -8.34416    -10.97715         0.113128     -0.000707     -0.059477
      4.02288    -12.49202    -10.97715        -0.001468     -0.001794      0.007583
      4.02288    -16.63987    -10.97715        -0.003710     -0.001719      0.007192
     10.63740    -10.41809    -11.00891        -0.001858     -0.000778      0.007062
      4.02288     -4.19631    -10.97715        -0.001797      0.000390      0.007542
      5.28388    -12.49202     -7.18265         0.001663     -0.000731     -0.008154
      5.28388    -16.63987     -7.18265         0.001824     -0.000845     -0.008017
     -1.33064    -10.41809     -7.15089         0.001908     -0.000986     -0.008107
      5.28388     -4.19631     -7.18265         0.001817     -0.001714     -0.008627
      5.28388     -8.34416     -7.18265         0.001162     -0.000439     -0.007056
      0.52233     -9.01287    -10.23811        -0.002263      0.002262     -0.001008
      0.52233    -13.16072    -10.23811        -0.000239      0.002830     -0.001526
      7.13685     -6.93894    -10.26987        -0.009720     -0.033598     -0.070897
      7.13685    -11.08679    -10.26987        -0.000672      0.003694     -0.002365
      7.13685    -15.23465    -10.26987        -0.000381      0.002472     -0.001354
      4.65338    -10.29611     -9.07990        -0.000391      0.007780     -0.004838
      4.65338    -14.44396     -9.07990        -0.000271      0.003376      0.000207
      4.65338    -18.59181     -9.07990         0.000294      0.003034      0.000078
      4.65338     -2.00040     -9.07990         0.000152      0.002710      0.000075
      4.65338     -6.14825     -9.07990         0.001759     -0.002881     -0.004572
      1.55113    -10.44316     -3.02663         0.001758     -0.008858     -0.004549
      1.55113    -14.59102     -3.02663         0.000125     -0.003395      0.000054
      1.55113    -18.73887     -3.02663         0.000319     -0.003072      0.000068
      1.55113     -2.14746     -3.02663        -0.000264     -0.002738      0.000183
      1.55113     -6.29531     -3.02663        -0.000335      0.001639     -0.004825
      0.00912     -8.29571     -0.01780        -0.214589      0.074696      0.300360
      0.00000    -12.44356     -0.00000         0.000223     -0.000539      0.002479
     -0.00000    -16.59142      0.00000         0.000442      0.000340      0.001131
      0.00000      0.00000      0.00000         0.000415      0.000384      0.001193
     -0.00000     -4.14785     -0.00000         0.000237     -0.000538      0.002547
      3.10225     -8.29571     -6.05327         0.001633      0.000349     -0.000466
      3.10225    -12.44356     -6.05327        -0.000324     -0.000124     -0.000374
      3.10225    -16.59142     -6.05327        -0.000548      0.001153     -0.000712
      3.10225      0.00000     -6.05327        -0.000551      0.001129     -0.000712
      3.10225     -4.14785     -6.05327        -0.000305     -0.000178     -0.000309
 -----------------------------------------------------------------------------------
    total drift:                                0.000387      0.000059     -0.000383
```

## Frequencies at the wave vectors that the supercell holds, in THz

(−0.200, −0.400, −0.400): 0.54 0.78 0.86 0.95 1.15 1.15 1.24 1.38 1.44 1.61 1.78 1.87 1.89 1.96 2.04 2.14 2.61 2.65 2.80 3.03 3.16 3.17 3.44 3.60 3.81 3.85 3.88 3.94 5.31 5.39 5.84 5.90 6.86 7.01 7.21 7.22

(−0.400, 0.200, 0.200): 0.57 0.73 0.83 1.01 1.08 1.12 1.44 1.68 1.68 1.71 1.89 1.96 2.09 2.18 2.18 2.38 2.52 2.62 2.93 3.17 3.25 3.41 3.49 3.69 3.81 3.91 3.91 4.08 5.35 5.35 5.85 5.87 6.97 6.98 7.14 7.15
